# A swap for F1-1: Na9CaCu9Hg6Pd2Br36

Its self-consistent runs, the preliminary ones and those for corrections included. Energies and band edges depend on the cutoff and k-points, and different programs and functionals share no zero. A gap that is reported also takes in k-points off these meshes
| Program | Functional | Cutoff (eV) | Cell | Å³/atom | k-points | Energy (eV) | Band edges on its mesh (eV) | Pressure (GPa) | Largest force (eV/Å) |
| --- | --- | --- | --- | --- | --- | --- | --- | --- | --- |
| Our DFT code | r2scan+rvv10 | 500 | Na9Ca1Cu9Hg6Pd2Br36 | 27.061 | 6 | −272350.99323 | 4.9031 5.3651 | 0.009 | 0.0279 |
| Our DFT code | r2scan+rvv10 | 500 | Na9Ca1Cu9Hg6Pd2Br36 | 27.073 | 10 | −272350.99871 | 4.9101 5.3549 | −0.000 | 0.0075 |
| Our DFT code | r2scan+rvv10 | 500 | Na9Ca1Cu9Hg6Pd2Br36 | 27.073 | 36 | −272350.99906 | 4.9108 5.3550 | 0.000 | 0.0078 |
| Our DFT code | r2scan+rvv10 | 500 | Na9Ca1Cu9Hg6Pd2Br36 | 27.073 | 19 | −272350.99903 | 4.9098 5.3550 | 0.000 | 0.0078 |
| Our DFT code | r2scan+rvv10 | 500 | Na9Hg6Ca1Cu9Pd2Br36 | 27.073 | 6 | −272350.96167 | 4.7760 5.3160 | −0.042 | 0.0299 |
| Our DFT code | r2scan+rvv10 (spin) | 500 | Na9Hg6Ca1Cu9Pd2Br36 | 27.073 | 6 | −272350.96167 | 4.7760 5.3160 | −0.042 | 0.0299 |
| Our DFT code | r2scan+rvv10 | 500 | Na9Hg6Cu9Ca1Pd2Br36 | 27.073 | 6 | −272350.88643 | 4.7598 5.3271 | −0.160 | 0.0164 |
| Our DFT code | r2scan+rvv10 (spin) | 500 | Na9Hg6Cu9Ca1Pd2Br36 | 27.073 | 6 | −272350.88643 | 4.7598 5.3271 | −0.160 | 0.0164 |
| Our DFT code | r2scan+rvv10 | 500 | Na9Cu9Ca1Hg6Pd2Br36 | 27.073 | 6 | −272350.73700 | 4.8341 5.2994 | −0.188 | 0.0160 |
| Our DFT code | r2scan+rvv10 (spin) | 500 | Na9Cu9Ca1Hg6Pd2Br36 | 27.073 | 6 | −272350.73700 | 4.8341 5.2994 | −0.188 | 0.0160 |
| Our DFT code | r2scan+rvv10 | 500 | Na9Ca1Cu9Hg6Pd2Br36 | 27.073 | 10 | −272350.99885 | 4.9044 5.3550 |  |  |
| Our DFT code | r2scan+rvv10 | 500 | Na9Ca1Cu9Hg6Pd2Br36 | 27.073 | 6 | −272350.99688 | 4.9112 5.3552 | 0.000 | 0.0081 |
| Our DFT code | r2scan+rvv10 | 500 | Na9Hg6Ca1Cu9Pd2Br36 | 27.073 | 19 | −272350.96423 | 4.7727 5.3154 | −0.043 | 0.0300 |
| Our DFT code | r2scan+rvv10 | 500 | Na9Hg6Cu9Ca1Pd2Br36 | 27.073 | 19 | −272350.88876 | 4.7625 5.3270 | −0.161 | 0.0162 |
| Our DFT code | r2scan+rvv10 | 500 | Na9Ca1Cu9Hg6Pd2Br36 | 27.073 | 6 | −272350.99566 | 4.9110 5.3794 | 0.125 | 0.0233 |
| Our DFT code | r2scan+rvv10 | 500 | Na9Ca1Cu9Hg6Pd2Br36 | 27.073 | 19 | −272350.99779 | 4.9098 5.3766 | 0.125 | 0.0232 |
